# Powder patterns and thermal motion: KRbNb3TlO9, polymorph S1475

DFT here is VASP in r²SCAN+rVV10.

The nominal charges in KRbNb3TlO9 are K +1, Rb +1, Nb +5, Tl +1 and O -2.

Conventional cell of polymorph S1475 at 300 K, from DFT's static cell and the learned potential's expansion by zero-point and thermal motion together
| Space group | a (Å) | b | c | α (°) | β | γ |
| --- | --- | --- | --- | --- | --- | --- |
| P1 | 5.474 | 6.936 | 12.911 | 88.3 | 77.8 | 89.9 |

Its highest X-ray peaks from 2θ = 3.1° to 70°, simulated for a wavelength of 1.5406 Å and lines 0.12° wide, each given by the reflection that adds the most at its top, and how far the learned potential's own cell would shift that
| h k l | d (Å) | 2θ (°) | Peak's height (highest = 100) | Shift in 2θ (°) |
| --- | --- | --- | --- | --- |
| 0 0 1 | 12.614 | 7.00 | 52 | 0.02 |
| 0 1 0 | 6.933 | 12.76 | 18 | −0.07 |
| 1 −1 1 | 4.217 | 21.05 | 23 | 0.05 |
| 1 1 3 | 3.302 | 26.98 | 100 | −0.05 |
| 2 0 1 | 2.737 | 32.69 | 92 | 0.18 |
| 1 1 6 | 2.039 | 44.40 | 18 | −0.04 |

Mean square displacements in S1475 at 300 K, in the learned potential (Å²)
| O | K | Rb | Nb | Tl |
| --- | --- | --- | --- | --- |
| 0.0107 | 0.0162 | 0.0131 | 0.0064 | 0.0163 |

Limits and warnings
Texture, absorption, anomalous scattering and diffuse scattering are left out.
With the force constants interpolated between the supercell's own wave vectors, S1475 has imaginary modes down to 0.34i THz, which are left out of any sum that meets them. At q = (−1/34, −1/17, 4/17) in the conventional cell's reciprocal axes, interpolation gives 0.34i THz, and a supercell that holds that wave vector gives 0.42 THz. So that mode is an artefact of the interpolation. False softness tends to overstate the atoms' thermal motion, and makes other values that hang on the lowest modes less sure.
For K in S1475 47% of the rms force isn't harmonic at 600 K, so that element's motion is rough from there.
No separate long-range electric term is added to the phonons, so the splitting of longitudinal from transverse optical modes is missing at Γ and rough near it.
